# Thermal expansion and heat capacity: NaLi6Cr8CuO28, polymorph S38

The nominal charges in NaLi6Cr8CuO28 are Na +1, Li +1, Cr +6, Cu +1 and O -2.

Thermal expansion and heat capacity of polymorph S38, from harmonic phonons in the learned potential
| At 300 K | Value | Error bar | The bar covers |
| --- | --- | --- | --- |
| Volume expansion, first order (10⁻⁶/K) | 57.8 | ±33.0 | supercell, mesh and strain; the two theories |
| Volume expansion, quasi-harmonic over volume (10⁻⁶/K) | 90.6 | ±33.1 | the two theories; the fit's range |
| Grüneisen parameter, αBV/Cv | 0.90 | ±0.51 | supercell, mesh and strain; the two theories |
| Cp (J/(K mol of atoms)) | 18.75 | ±0.43 | supercell, mesh and strain; the expansion's bar |
| Vibrational entropy (J/(K mol of atoms)) | 21.15 | ±0.01 | supercell, mesh and strain |
| Static bulk modulus (GPa) | 38.0 | ±0.2 | supercell, mesh and strain |
| Bulk modulus, quasi-harmonic over volume (GPa) | 28.1 | ±0.4 | the fit's range |
| Cp (J/(g K)) | 0.832 | ±0.019 | supercell, mesh and strain; the expansion's bar |
| Debye temperature of the hot limit, from the mean square frequency (K) | 916 | not calculated | nothing |

Linear expansion of S38 at 300 K, to first order (10⁻⁶/K)
| Run | Along a | Along b | Along c | Least principal value | Middle | Greatest |
| --- | --- | --- | --- | --- | --- | --- |
| Main | 6.0 | 7.9 | 38.5 | 4.5 | 7.8 | 45.4 |
| Repeated with other settings | 10.8 | 10.1 | 36.7 | 3.1 | 11.5 | 40.1 |

Against temperature
| T (K) | Volume expansion, first order (10⁻⁶/K) | Volume expansion, quasi-harmonic over volume (10⁻⁶/K) | Cp, first order (J/(g K)) | Bulk modulus, quasi-harmonic over volume (GPa) |
| --- | --- | --- | --- | --- |
| 100 | 34.5 | 42.1 | 0.387 | 35.5 |
| 200 | 51.4 | 68.9 | 0.676 | 32.0 |
| 300 | 57.8 | 90.6 | 0.832 | 28.1 |
| 400 | 60.9 | 117.6 | 0.929 | 23.9 |
| 600 | 63.6 | none | 1.038 | none |

Sources of the error bar on the first-order volume expansion of S38, added in quadrature
| Source | Arithmetic | Change (10⁻⁶/K) |
| --- | --- | --- |
| supercell, mesh and strain | 54.76 − 57.78 | −3.02 |
| the two theories | 90.63 − 57.78 | 32.85 |

Limits and warnings
No bar covers anharmonicity beyond the quasi-harmonic level or the functional's error.
In S38 46% of the rms force at 600 K isn't harmonic, so its values at that temperature and above are rough.
For Cu in S38 40% of the rms force isn't harmonic at 100 K, so that element's motion is rough from there.
No separate long-range electric term is added to the phonons, so the splitting of longitudinal from transverse optical modes is missing at Γ and rough near it.
Values above room temperature assume that the phase survives.

Wall time and hardware
The relaxation and the phonons at rest, under strain and at each volume, with their tests, in the learned potential, for S38 (44 atoms in the cell): 340 s on one H100 and 20 CPU cores, both shared with up to five other calculations.


The route over volume fits a parabola to the phonons' free energy and entropy. On the same volumes, other polynomials give:
| T (K) | Fit | Volume expansion (10⁻⁶/K) | Bulk modulus (GPa) |
| --- | --- | --- | --- |
| 400 | Parabola, as above | 117.6 | 23.9 |
| 400 | Cubic | 98.6 | 28.1 |
| 400 | Quartic | 85.3 | 33.0 |
So these quasi-harmonic values hang on the fit's order, which no bar covers. The higher orders also follow the noise more, so they
  don't replace the parabola's.